# HSE06 under pressure for F1: TiMn2Se4O2

Its self-consistent runs, the preliminary ones and those for corrections included. Energies and band edges depend on the cutoff and k-points, and different programs and functionals share no zero. A gap that is reported also takes in k-points off these meshes
| Program | Functional | Cutoff (eV) | Cell | Å³/atom | k-points | Energy (eV) | Band edges on its mesh (eV) | Pressure (GPa) | Largest force (eV/Å) |
| --- | --- | --- | --- | --- | --- | --- | --- | --- | --- |
| Our DFT code | r2scan+rvv10 (spin) | 500 | Mn4Ti2O4Se8 | 19.023 | 62 | −66722.18646 | 9.0597 9.7201 | −0.674 | 0.0010 |
| Our DFT code | r2scan+rvv10 (spin) | 500 | Mn4Ti2O4Se8 | 19.214 | 62 | −66722.16632 | 8.8686 9.5842 | −1.203 | 0.0019 |
| Our DFT code | r2scan+rvv10 (spin) | 500 | Mn4Ti2O4Se8 | 19.214 | 62 | −66722.15515 | 8.9048 9.5911 | −1.271 | 0.0004 |
| Our DFT code | r2scan+rvv10 (spin) | 500 | Mn4Ti2O4Se8 | 19.214 | 62 | −66722.16465 | 8.8941 9.5792 | −1.195 | 0.0018 |
| Our DFT code | r2scan+rvv10 (spin) | 500 | Mn4Ti2O4Se8 | 19.023 | 62 | −66722.17929 | 9.0785 9.7239 | −0.590 | 0.0019 |
| Our DFT code | r2scan+rvv10 (spin) | 500 | Mn4Ti2O4Se8 | 18.646 | 62 | −66722.19055 | 9.4074 9.9937 | 0.410 | 0.0019 |
| Our DFT code | r2scan+rvv10 (spin) | 500 | Mn4Ti2O4Se8 | 19.407 | 62 | −66722.13629 | 8.7194 9.4486 | −1.718 | 0.0016 |
| Our DFT code | hse06 (spin) | 500 | Mn4Ti2O4Se8 | 19.023 | 10 | −66638.02594 | 8.5700 10.2754 |  |  |
| Our DFT code | r2scan+rvv10 (spin) | 500 | Mn4Ti2O4Se8 | 18.646 | 62 | −66722.19055 | 9.4074 9.9937 |  |  |
| Our DFT code | r2scan+rvv10 (spin) | 500 | Mn4Ti2O4Se8 | 19.023 | 62 | −66722.18646 | 9.0597 9.7201 |  |  |
| Our DFT code | r2scan+rvv10 (spin) | 500 | Mn4Ti2O4Se8 | 19.407 | 62 | −66722.13629 | 8.7194 9.4486 |  |  |
| Our DFT code | hse06 (spin) | 500 | Mn4Ti2O4Se8 | 18.646 | 10 | −66637.92922 | 8.9315 10.5244 |  |  |
| Our DFT code | hse06 (spin) | 500 | Mn4Ti2O4Se8 | 19.023 | 10 | −66638.01443 | 8.5904 10.2477 |  |  |
| Our DFT code | hse06 (spin) | 500 | Mn4Ti2O4Se8 | 19.407 | 10 | −66638.04994 | 8.2569 9.9748 |  |  |
